# Searches of neighbouring compositions: Li20Zr2Ti

DFT here is VASP in r²SCAN+rVV10. “The potential” is a learned interatomic potential.

Li10ZrTi, as DFT relaxed it:
P1; a 3.082, b 3.084, c 59.780, α 90.0, β 90.1, γ 120.0
Li 0.449 0.365 0.022
Li 0.793 0.018 0.272
Li 0.104 0.692 0.355
Li 0.768 0.038 0.438
Li 0.418 0.345 0.521
Li 0.374 0.321 0.604
Li 0.370 0.336 0.688
Li 0.402 0.355 0.813
Li 0.758 0.056 0.896
Li 0.088 0.699 0.979
Li 0.121 0.706 0.229
Li 0.444 0.342 0.314
Li 0.453 0.374 0.396
Li 0.096 0.698 0.479
Li 0.723 0.001 0.563
Li 0.700 0.006 0.646
Li 0.063 0.674 0.729
Li 0.731 0.017 0.771
Li 0.080 0.704 0.854
Li 0.419 0.385 0.937
Zr 0.449 0.360 0.184
Zr 0.106 0.691 0.067
Ti 0.441 0.355 0.107
Ti 0.111 0.692 0.145
Li has 12 neighbours at 3.01–3.25 Å; Zr has 9 neighbours at 2.96–3.08 Å; Ti has 12 neighbours at 2.86–3.08 Å.

The relaxation of Li10ZrTi on the coarser k-mesh, printed by the script:
step   energy/eV  volume/Å³  force/(eV/Å)  pressure/GPa  cycles
   1  -158.84349    485.473        0.1908        -0.065      43
   2  -158.85555    495.247        0.1924        -0.353      19
   3  -158.86989    494.768        0.1456         -0.12      17
   4  -158.87603    493.647        0.0821        -0.155      17
   5  -158.87607    495.295        0.0462        -0.245      19
   6  -158.87467     494.53         0.045        -0.199      18
   7   -158.8765    493.817        0.0577        -0.149      18
   8   -158.8732    493.809        0.0345        -0.168      18
   9  -158.87584    494.896        0.0368        -0.217      19
  10  -158.86831    496.051        0.0324        -0.242      19
  11  -158.86571    493.817        0.0622        -0.114      42
  12  -158.85432    484.004        0.0706         0.272      15
  13  -158.86233    496.501        0.0388        -0.247      17
  14  -158.86404    492.907        0.0354        -0.102      15
  15   -158.8559     487.97        0.0453           0.1      14
  16  -158.86511    491.168        0.0299        -0.037      17
  17  -158.85973     492.21        0.0461        -0.104      18
  18  -158.86474    492.252        0.0349        -0.106      17

VASP's OSZICAR for Li10ZrTi, on the final 12×12×1 k-mesh:
       N       E                     dE             d eps       ncg     rms          rms(c)
DAV:   1    -0.400157986104E+03   -0.40016E+03   -0.81208E+02 21276   0.750E+01    0.664E+01
DAV:   2    -0.385730003104E+03    0.14428E+02   -0.30064E+03 24792   0.247E+02    0.602E+01
DAV:   3    -0.224636696430E+03    0.16109E+03   -0.65053E+02 22992   0.159E+02    0.356E+01
DAV:   4    -0.163072774812E+03    0.61564E+02   -0.20717E+02 20220   0.329E+01    0.177E+01
DAV:   5    -0.161946500966E+03    0.11263E+01   -0.80939E+01 19848   0.337E+01    0.126E+01
DAV:   6    -0.161923004979E+03    0.23496E-01   -0.46704E+01 21984   0.241E+01    0.149E+01
DAV:   7    -0.161610457512E+03    0.31255E+00   -0.24212E+01 20904   0.154E+01    0.128E+01
DAV:   8    -0.163409800854E+03   -0.17993E+01   -0.28782E+01 21600   0.246E+01    0.202E+01
DAV:   9    -0.160170219792E+03    0.32396E+01   -0.54181E+00 20112   0.924E+00    0.108E+01
DAV:  10    -0.159141312895E+03    0.10289E+01   -0.96449E+00 21132   0.737E+00    0.452E+00
DAV:  11    -0.159116113193E+03    0.25200E-01   -0.24796E+00 21552   0.543E+00    0.220E+00
DAV:  12    -0.159007897549E+03    0.10822E+00   -0.73047E-01 19992   0.410E+00    0.125E+00
DAV:  13    -0.158978483921E+03    0.29414E-01   -0.16744E-01 20820   0.176E+00    0.801E-01
DAV:  14    -0.158985457368E+03   -0.69734E-02   -0.10770E-01 22728   0.124E+00    0.100E+00
DAV:  15    -0.158969771910E+03    0.15685E-01   -0.26770E-02 19860   0.836E-01    0.482E-01
DAV:  16    -0.158967211461E+03    0.25604E-02   -0.20299E-02 21132   0.796E-01    0.119E-01
DAV:  17    -0.158967657437E+03   -0.44598E-03   -0.20026E-03 21576   0.150E-01    0.143E-01
DAV:  18    -0.158967307147E+03    0.35029E-03   -0.41186E-04 18912   0.126E-01    0.825E-02
DAV:  19    -0.158967283209E+03    0.23938E-04   -0.26140E-04 20160   0.101E-01    0.246E-02
DAV:  20    -0.158967258975E+03    0.24234E-04   -0.29965E-05 11052   0.167E-02    0.217E-02
DAV:  21    -0.158967269062E+03   -0.10087E-04   -0.15570E-05 10128   0.255E-02    0.104E-02
DAV:  22    -0.158967263732E+03    0.53301E-05   -0.48479E-06  9924   0.155E-02
   1 F= -.15896726E+03 E0= -.15893533E+03  d E =-.638669E-01

Li8ZrTi, as DFT relaxed it:
Aem2; a 45.829, b 4.498, c 3.996, α 90.0, β 90.0, γ 90.0
Li 4c 0.874 0.250 0.746
Li 4c 0.772 0.750 0.255
Li 4c 0.673 0.750 0.251
Li 4c 0.924 0.750 0.740
Li 4c 0.823 0.250 0.252
Li 4c 0.722 0.250 0.254
Li 4c 0.623 0.250 0.256
Li 4c 0.975 0.250 0.738
Zr 4c 0.567 0.750 0.254
Ti 4c 0.479 0.750 0.254
Li has 12 neighbours at 3.01–3.41 Å; Zr has 8 neighbours at 2.90–3.07 Å; Ti has 12 neighbours at 2.80–3.07 Å.

The relaxation of Li8ZrTi on the coarser k-mesh, printed by the script:
step   energy/eV  volume/Å³  force/(eV/Å)  pressure/GPa  cycles
   1  -142.85146    402.336        0.1187         0.037      42
   2   -142.8514    410.418        0.1281        -0.374      14
   3  -142.85976    407.322          0.04        -0.116      14
   4  -142.85886        407        0.0505        -0.022      15
   5  -142.85904    407.249        0.0247        -0.083      14
   6  -142.85901    408.049        0.0477         -0.17      14
   7  -142.86187    407.705        0.0405        -0.169      15
   8  -142.86409     406.55        0.0661        -0.014      13
   9  -142.86674    407.017        0.0205         -0.07      14
  10   -142.8646    407.837        0.0433        -0.137      13
  11  -142.86632    408.091        0.0268        -0.107      14
  12  -142.86101    409.032        0.0331        -0.144      14
  13  -142.86633    408.091        0.0266        -0.103      39
  14  -142.85795    399.964         0.027         0.291      14
  15  -142.86067    410.002        0.0248         -0.22      16
  16  -142.86288    409.431        0.0206        -0.143      15
  17  -142.86264    410.222          0.04         -0.12      13
  18  -142.87585    412.033        0.0752        -0.171      12
  19  -142.87334    413.238        0.0639        -0.173      13
  20  -142.88141     410.96        0.0409        -0.081      14
  21  -142.88461    411.638        0.0299        -0.125      15
  22  -142.87955    412.744        0.0465        -0.137      15
  23  -142.88568    411.974          0.02        -0.111      15
  24  -142.88463    411.875        0.0166        -0.107      16

VASP's OSZICAR for Li8ZrTi, on the final 11×11×1 k-mesh:
       N       E                     dE             d eps       ncg     rms          rms(c)
DAV:   1    -0.203203518452E+04   -0.20320E+04   -0.98924E+03  9405   0.264E+02    0.205E+02
DAV:   2    -0.440636794342E+03    0.15914E+04   -0.47952E+03  8880   0.141E+02    0.496E+01
DAV:   3    -0.402419389776E+03    0.38217E+02   -0.28207E+03  9060   0.932E+01    0.139E+02
DAV:   4    -0.374061876335E+03    0.28358E+02   -0.44663E+03  9645   0.299E+02    0.420E+01
DAV:   5    -0.401987274389E+03   -0.27925E+02   -0.48959E+02  9930   0.561E+01    0.583E+01
DAV:   6    -0.343203070989E+03    0.58784E+02   -0.12839E+02  7020   0.396E+01    0.472E+01
DAV:   7    -0.324834218945E+03    0.18369E+02   -0.31762E+01  8550   0.193E+01    0.446E+01
DAV:   8    -0.303989228094E+03    0.20845E+02   -0.36248E+01  8160   0.981E+00    0.410E+01
DAV:   9    -0.193983306571E+03    0.11001E+03   -0.14019E+02  8430   0.143E+01    0.364E+01
DAV:  10    -0.155400600378E+03    0.38583E+02   -0.96108E+01  9120   0.277E+01    0.206E+01
DAV:  11    -0.153995455378E+03    0.14051E+01   -0.32907E+01  9900   0.163E+01    0.156E+01
DAV:  12    -0.152790751861E+03    0.12047E+01   -0.71256E+00  9045   0.777E+00    0.145E+01
DAV:  13    -0.146615174480E+03    0.61756E+01   -0.29655E+01  8955   0.126E+01    0.726E+00
DAV:  14    -0.148921168855E+03   -0.23060E+01   -0.41368E+01  9195   0.140E+01    0.144E+01
DAV:  15    -0.148938557203E+03   -0.17388E-01   -0.10728E+00  8010   0.391E+00    0.141E+01
DAV:  16    -0.149085105412E+03   -0.14655E+00   -0.11639E-01 10050   0.147E+00    0.140E+01
DAV:  17    -0.150141669477E+03   -0.10566E+01   -0.10700E+00  8325   0.260E+00    0.157E+01
DAV:  18    -0.142820055448E+03    0.73216E+01   -0.21121E+01  8490   0.170E+01    0.915E+00
DAV:  19    -0.143364758147E+03   -0.54470E+00   -0.17766E+00  9630   0.559E+00    0.949E+00
DAV:  20    -0.144027216730E+03   -0.66246E+00   -0.79148E-01  8295   0.163E+00    0.105E+01
DAV:  21    -0.143591737764E+03    0.43548E+00   -0.20528E-01  9495   0.136E+00    0.959E+00
DAV:  22    -0.143749230058E+03   -0.15749E+00   -0.39962E-01  9510   0.360E+00    0.921E+00
DAV:  23    -0.143269165929E+03    0.48006E+00   -0.29394E+00 10110   0.601E+00    0.745E+00
DAV:  24    -0.143324583799E+03   -0.55418E-01   -0.17438E-01  8310   0.145E+00    0.718E+00
DAV:  25    -0.143167770106E+03    0.15681E+00   -0.13220E-01  8850   0.118E+00    0.648E+00
DAV:  26    -0.142862207702E+03    0.30556E+00   -0.19790E+00  8295   0.766E+00    0.334E+00
DAV:  27    -0.142905225023E+03   -0.43017E-01   -0.28140E-01  8640   0.270E+00    0.351E+00
DAV:  28    -0.142938726933E+03   -0.33502E-01   -0.38247E-02  8295   0.631E-01    0.361E+00
DAV:  29    -0.142844810631E+03    0.93916E-01   -0.30365E-01  8970   0.110E+00    0.202E+00
DAV:  30    -0.142888541640E+03   -0.43731E-01   -0.17348E-01  9015   0.212E+00    0.223E+00
DAV:  31    -0.142882084358E+03    0.64573E-02   -0.10003E-02  9225   0.534E-01    0.212E+00
DAV:  32    -0.142873945672E+03    0.81387E-02   -0.21489E-03  8355   0.225E-01    0.197E+00
DAV:  33    -0.142874368106E+03   -0.42243E-03   -0.34636E-03  9510   0.244E-01    0.192E+00
DAV:  34    -0.142846298406E+03    0.28070E-01   -0.26404E-02  9795   0.986E-01    0.145E+00
DAV:  35    -0.142829895933E+03    0.16402E-01   -0.24040E-02  8955   0.900E-01    0.103E+00
DAV:  36    -0.142829811396E+03    0.84536E-04   -0.16034E-03  9165   0.193E-01    0.979E-01
DAV:  37    -0.142826589085E+03    0.32223E-02   -0.18573E-03  9615   0.244E-01    0.816E-01
DAV:  38    -0.142824177936E+03    0.24111E-02   -0.29300E-03  9555   0.297E-01    0.658E-01
DAV:  39    -0.142819267741E+03    0.49102E-02   -0.15811E-02  9450   0.572E-01    0.272E-01
DAV:  40    -0.142819059713E+03    0.20803E-03   -0.27941E-03  9780   0.230E-01    0.153E-01
DAV:  41    -0.142818841182E+03    0.21853E-03   -0.28462E-04  7770   0.582E-02    0.127E-01
DAV:  42    -0.142818620555E+03    0.22063E-03   -0.12895E-03  8970   0.840E-02    0.820E-02
DAV:  43    -0.142818581500E+03    0.39055E-04   -0.13902E-04  9000   0.566E-02    0.716E-02
DAV:  44    -0.142818490802E+03    0.90698E-04   -0.44051E-05  7620   0.321E-02    0.502E-02
DAV:  45    -0.142818423930E+03    0.66872E-04   -0.20886E-04  8640   0.406E-02    0.255E-02
DAV:  46    -0.142818465676E+03   -0.41746E-04   -0.28735E-05  6360   0.178E-02    0.320E-02
DAV:  47    -0.142818452893E+03    0.12782E-04   -0.96576E-05  7740   0.432E-02    0.849E-03
DAV:  48    -0.142818463223E+03   -0.10329E-04   -0.43375E-06  3990   0.145E-02    0.758E-03
DAV:  49    -0.142818455043E+03    0.81792E-05   -0.20783E-06  3960   0.136E-02    0.846E-03
DAV:  50    -0.142818444439E+03    0.10605E-04   -0.15501E-06  3735   0.118E-02    0.918E-03
DAV:  51    -0.142818436832E+03    0.76071E-05   -0.11827E-06  3750   0.151E-02    0.851E-03
DAV:  52    -0.142818441524E+03   -0.46928E-05   -0.13485E-06  3735   0.739E-03
   1 F= -.14281844E+03 E0= -.14278793E+03  d E =-.610274E-01

Li6ZrTi, as DFT relaxed it:
P1; a 3.068, b 5.719, c 38.550, α 85.9, β 89.4, γ 74.7
Li 0.396 0.107 0.325
Li 0.778 0.358 0.263
Li 0.433 0.083 0.711
Li 0.808 0.334 0.649
Li 0.945 0.069 0.461
Li 0.531 0.875 0.638
Li 0.320 0.319 0.398
Li 0.668 0.608 0.450
Li 0.413 0.138 0.827
Li 0.818 0.298 0.146
Li 0.451 0.067 0.211
Li 0.902 0.117 0.576
Li 0.696 0.570 0.335
Li 0.071 0.817 0.272
Li 0.774 0.380 0.762
Li 0.155 0.630 0.701
Li 0.281 0.368 0.513
Li 0.179 0.574 0.587
Li 0.040 0.859 0.388
Li 0.706 0.583 0.835
Li 0.055 0.844 0.775
Li 0.533 0.854 0.139
Li 0.168 0.601 0.198
Li 0.550 0.826 0.524
Zr 0.911 0.109 0.068
Zr 0.324 0.330 0.905
Zr 0.183 0.572 0.081
Zr 0.052 0.868 0.893
Ti 0.289 0.367 0.009
Ti 0.945 0.073 0.965
Ti 0.571 0.809 0.020
Ti 0.662 0.630 0.954
Li has 12 neighbours at 2.91–3.34 Å; Zr has 8 or 9 neighbours at 2.97–3.07 Å; Ti has 12 neighbours at 2.78–3.07 Å.

The relaxation of Li6ZrTi on the coarser k-mesh, printed by the script:
step   energy/eV  volume/Å³  force/(eV/Å)  pressure/GPa  cycles
   1  -252.94899    641.976        0.1265        -0.061      49
   2  -252.94897    654.888        0.1175        -0.505      16
   3  -252.97685    649.325        0.0385        -0.117      15
   4  -252.97932      648.5         0.041        -0.041      18
   5  -252.98029    650.609        0.0335        -0.129      16

VASP's OSZICAR for Li6ZrTi, on the final 11×6×1 k-mesh:
DAV:  17    -0.295037342583E+03   -0.57378E+01   -0.16070E+01 14168   0.487E+00    0.301E+01
DAV:  18    -0.292557484660E+03    0.24799E+01   -0.81625E-01 14072   0.333E+00    0.292E+01
DAV:  19    -0.290137370313E+03    0.24201E+01   -0.29968E-01 14624   0.250E+00    0.283E+01
DAV:  20    -0.292271164277E+03   -0.21338E+01   -0.74153E+00 13064   0.196E+00    0.287E+01
DAV:  21    -0.284048881068E+03    0.82223E+01   -0.31475E+00 11968   0.270E+00    0.265E+01
DAV:  22    -0.281187013368E+03    0.28619E+01   -0.49500E-01 14632   0.361E+00    0.253E+01
DAV:  23    -0.279741656789E+03    0.14454E+01   -0.30090E-01 14424   0.414E+00    0.245E+01
DAV:  24    -0.272121885262E+03    0.76198E+01   -0.30570E+00 13800   0.485E+00    0.200E+01
DAV:  25    -0.266094389437E+03    0.60275E+01   -0.11748E+00 13800   0.239E+00    0.157E+01
DAV:  26    -0.260363576891E+03    0.57308E+01   -0.50192E+00 14224   0.280E+00    0.112E+01
DAV:  27    -0.262248031874E+03   -0.18845E+01   -0.62870E-01 13992   0.274E+00    0.132E+01
DAV:  28    -0.262142562233E+03    0.10547E+00   -0.43145E-02 14752   0.959E-01    0.133E+01
DAV:  29    -0.260066809534E+03    0.20758E+01   -0.15163E+00 14744   0.170E+00    0.109E+01
DAV:  30    -0.258727020486E+03    0.13398E+01   -0.29736E-01 12424   0.153E+00    0.926E+00
DAV:  31    -0.255457383477E+03    0.32696E+01   -0.25059E+00 14248   0.205E+00    0.670E+00
DAV:  32    -0.254850462269E+03    0.60692E+00   -0.29587E-01 14384   0.158E+00    0.635E+00
DAV:  33    -0.258248358644E+03   -0.33979E+01   -0.39538E+00 13944   0.352E+00    0.959E+00
DAV:  34    -0.260436015606E+03   -0.21877E+01   -0.18322E+00 13544   0.394E+00    0.141E+01
DAV:  35    -0.257246909189E+03    0.31891E+01   -0.10428E+00 13456   0.218E+00    0.106E+01
DAV:  36    -0.254432023343E+03    0.28149E+01   -0.11003E+01 13992   0.471E+00    0.730E+00
DAV:  37    -0.259255775963E+03   -0.48238E+01   -0.10577E+01 13080   0.510E+00    0.115E+01
DAV:  38    -0.259942944677E+03   -0.68717E+00   -0.10571E+00 14080   0.353E+00    0.126E+01
DAV:  39    -0.258579401610E+03    0.13635E+01   -0.38073E-01 14726   0.161E+00    0.116E+01
DAV:  40    -0.259773154011E+03   -0.11938E+01   -0.26951E-01 14216   0.708E-01    0.123E+01
DAV:  41    -0.260751506487E+03   -0.97835E+00   -0.23647E-01 14104   0.668E-01    0.130E+01
DAV:  42    -0.260548569021E+03    0.20294E+00   -0.14882E-02 13912   0.460E-01    0.130E+01
DAV:  43    -0.258964727621E+03    0.15838E+01   -0.56929E-01 14424   0.878E-01    0.116E+01
DAV:  44    -0.260031692174E+03   -0.10670E+01   -0.20891E-01 13664   0.109E+00    0.129E+01
DAV:  45    -0.255226217335E+03    0.48055E+01   -0.56785E+00 13110   0.272E+00    0.933E+00
DAV:  46    -0.255112739806E+03    0.11348E+00   -0.32327E-01 13368   0.178E+00    0.858E+00
DAV:  47    -0.253225399507E+03    0.18873E+01   -0.51679E+00 15278   0.346E+00    0.474E+00
DAV:  48    -0.253429812129E+03   -0.20441E+00   -0.17324E-01 13824   0.168E+00    0.522E+00
DAV:  49    -0.253389921712E+03    0.39890E-01   -0.86529E-02 15320   0.118E+00    0.493E+00
DAV:  50    -0.253303027358E+03    0.86894E-01   -0.12150E-01 14120   0.111E+00    0.433E+00
DAV:  51    -0.253254045004E+03    0.48982E-01   -0.10021E-01 14680   0.953E-01    0.363E+00
DAV:  52    -0.253295734318E+03   -0.41689E-01   -0.11221E+00 13432   0.226E+00    0.308E+00
DAV:  53    -0.253279439579E+03    0.16295E-01   -0.60500E-02 13816   0.114E+00    0.324E+00
DAV:  54    -0.253362761820E+03   -0.83322E-01   -0.19862E-02 15152   0.548E-01    0.379E+00
DAV:  55    -0.253228366759E+03    0.13440E+00   -0.57095E-02 13968   0.524E-01    0.354E+00
DAV:  56    -0.253121319676E+03    0.10705E+00   -0.14197E-01 14064   0.990E-01    0.280E+00
DAV:  57    -0.253151875324E+03   -0.30556E-01   -0.27610E-01 13856   0.151E+00    0.180E+00
DAV:  58    -0.253158750017E+03   -0.68747E-02   -0.30847E-02 14208   0.780E-01    0.168E+00
DAV:  59    -0.253127663316E+03    0.31087E-01   -0.13527E-02 15400   0.500E-01    0.144E+00
DAV:  60    -0.253112158427E+03    0.15505E-01   -0.60957E-03 14704   0.245E-01    0.133E+00
DAV:  61    -0.253116771064E+03   -0.46126E-02   -0.17227E-03 13654   0.169E-01    0.127E+00
DAV:  62    -0.253110521378E+03    0.62497E-02   -0.38381E-03 14880   0.264E-01    0.988E-01
DAV:  63    -0.253102703384E+03    0.78180E-02   -0.18047E-03 14516   0.168E-01    0.865E-01
DAV:  64    -0.253093624604E+03    0.90788E-02   -0.20433E-03 14224   0.137E-01    0.680E-01
DAV:  65    -0.253082228762E+03    0.11396E-01   -0.44830E-03 14240   0.184E-01    0.514E-01
DAV:  66    -0.253078091012E+03    0.41378E-02   -0.19452E-03 14248   0.174E-01    0.430E-01
DAV:  67    -0.253074639923E+03    0.34511E-02   -0.22142E-03 14704   0.184E-01    0.331E-01
DAV:  68    -0.253074178852E+03    0.46107E-03   -0.51925E-04 12904   0.975E-02    0.279E-01
DAV:  69    -0.253073548287E+03    0.63056E-03   -0.62120E-04 12728   0.848E-02    0.180E-01
DAV:  70    -0.253073404790E+03    0.14350E-03   -0.13831E-04 12712   0.565E-02    0.153E-01
DAV:  71    -0.253073420531E+03   -0.15741E-04   -0.17234E-05  8696   0.405E-02    0.131E-01
DAV:  72    -0.253073293536E+03    0.12699E-03   -0.95840E-05  9096   0.516E-02    0.934E-02
DAV:  73    -0.253073198696E+03    0.94840E-04   -0.42054E-05  8816   0.520E-02    0.509E-02
DAV:  74    -0.253073144164E+03    0.54531E-04   -0.11357E-05  6160   0.417E-02    0.328E-02
DAV:  75    -0.253073139391E+03    0.47727E-05   -0.98478E-06  6296   0.306E-02
   1 F= -.25307314E+03 E0= -.25301834E+03  d E =-.109601E+00

Li7ZrTi, as DFT relaxed it:
P1; a 3.073, b 3.083, c 44.712, α 90.0, β 88.1, γ 60.3
Li 0.496 0.247 0.696
Li 0.690 0.626 0.917
Li 0.437 0.292 0.806
Li 0.047 0.966 0.862
Li 0.788 0.614 0.751
Li 0.988 0.980 0.972
Li 0.892 0.549 0.587
Li 0.326 0.804 0.473
Li 0.603 0.195 0.531
Li 0.205 0.897 0.641
Li 0.283 0.339 0.028
Li 0.197 0.386 0.138
Li 0.820 0.077 0.196
Li 0.575 0.711 0.083
Zr 0.691 0.132 0.413
Zr 0.450 0.751 0.257
Ti 0.390 0.778 0.360
Ti 0.753 0.103 0.310
Li has 12 neighbours at 2.99–3.24 Å; Zr has 9 neighbours at 2.97–3.09 Å; Ti has 12 neighbours at 2.85–3.09 Å.

The relaxation of Li7ZrTi on the coarser k-mesh, printed by the script:
step   energy/eV  volume/Å³  force/(eV/Å)  pressure/GPa  cycles
   1  -134.48418    364.429         0.167        -0.037      47
   2  -134.48944    371.765        0.1738        -0.471      17
   3  -134.50597    369.642        0.1118        -0.164      16
   4  -134.50921    366.015        0.0966         0.006      15
   5  -134.50936    367.838        0.0435         -0.12      19
   6  -134.50923    369.337        0.0676          -0.2      16
   7  -134.50957    368.657        0.0504        -0.131      17
   8   -134.5094    368.657        0.0512        -0.136      27
   9  -134.50092    361.332        0.0694         0.324      13
  10  -134.50906    369.412        0.0272        -0.221      16
  11  -134.50931    368.027        0.0297        -0.127      15
  12  -134.50737    366.781        0.0401        -0.033      15
  13  -134.51039    367.616        0.0209        -0.095      16
  14  -134.50757    369.478        0.0351        -0.217      16
  15   -134.5111    368.848        0.0237         -0.18      16
  16   -134.5103    368.119         0.036        -0.154      17
  17  -134.50832      367.6        0.0393        -0.104      15
  18  -134.50977    367.714         0.031        -0.096      18
  19  -134.50641    368.481        0.0555        -0.174      18
  20  -134.51078    368.462         0.027        -0.161      18
  21  -134.50413    368.681        0.0425        -0.203      18
  22  -134.50964    367.907        0.0273        -0.137      18
  23  -134.51007     367.89        0.0232        -0.127      17
  24  -134.50901    368.024        0.0311         -0.13      18
  25   -134.5058    368.996        0.0277         -0.18      16
  26  -134.50887    368.988        0.0319        -0.167      16
  27  -134.50689    367.419        0.0319        -0.101      16
  28   -134.5101     367.28        0.0215        -0.105      15
  29  -134.50797    367.702         0.042        -0.144      16
  30  -134.50983    367.817        0.0314        -0.124      17
  31  -134.50445    367.365        0.0445        -0.103      15
  32  -134.51168     368.07         0.023        -0.147      15
  33  -134.50912    368.291        0.0295        -0.142      17
  34  -134.51096    368.044          0.02        -0.139      17
  35  -134.50954     368.15         0.035        -0.145      19
  36  -134.50982    367.727        0.0203        -0.123      15
  37  -134.50949    368.015        0.0379        -0.114      15
  38   -134.5086    368.607         0.034        -0.151      18
  39  -134.51069    367.899        0.0236         -0.15      15
  40  -134.50508     367.58        0.0474        -0.167      15
  41  -134.51147    367.709        0.0253        -0.132      16
  42  -134.50446    366.881        0.0408        -0.112      15
  43  -134.51026    367.257        0.0252        -0.105      17
  44  -134.51021    367.054         0.032        -0.104      17
  45  -134.51041    367.978        0.0358        -0.153      17
  46  -134.51112    368.394        0.0255        -0.167      18
  47  -134.50857    367.816        0.0244        -0.136      15
  48  -134.51083     367.61        0.0267        -0.118      16

VASP's OSZICAR for Li7ZrTi, on the final 12×12×1 k-mesh:
       N       E                     dE             d eps       ncg     rms          rms(c)
DAV:   1    -0.516394600395E+03   -0.51639E+03   -0.15473E+03 19845   0.120E+02    0.440E+01
DAV:   2    -0.184704349912E+03    0.33169E+03   -0.10430E+02 18285   0.320E+01    0.251E+01
DAV:   3    -0.188349397198E+03   -0.36450E+01   -0.94462E+02 19965   0.492E+01    0.411E+01
DAV:   4    -0.134558343540E+03    0.53791E+02   -0.40890E+02 18660   0.107E+02    0.151E+01
DAV:   5    -0.136770757395E+03   -0.22124E+01   -0.85085E+01 19500   0.211E+01    0.184E+01
DAV:   6    -0.144566180502E+03   -0.77954E+01   -0.15432E+02 19620   0.333E+01    0.164E+01
DAV:   7    -0.137281282956E+03    0.72849E+01   -0.13780E+01 18780   0.103E+01    0.113E+01
DAV:   8    -0.135579851163E+03    0.17014E+01   -0.16478E+01 19710   0.803E+00    0.633E+00
DAV:   9    -0.135047764599E+03    0.53209E+00   -0.10080E+01 18900   0.755E+00    0.435E+00
DAV:  10    -0.134788162049E+03    0.25960E+00   -0.86030E-01 15555   0.216E+00    0.313E+00
DAV:  11    -0.134758565311E+03    0.29597E-01   -0.63324E-02 19080   0.117E+00    0.268E+00
DAV:  12    -0.134602149444E+03    0.15642E+00   -0.45319E-01 20085   0.159E+00    0.956E-01
DAV:  13    -0.134561996659E+03    0.40153E-01   -0.27857E-01 19710   0.125E+00    0.392E-01
DAV:  14    -0.134565937339E+03   -0.39407E-02   -0.95963E-03 16785   0.390E-01    0.350E-01
DAV:  15    -0.134564876336E+03    0.10610E-02   -0.78452E-03 20595   0.646E-01    0.247E-01
DAV:  16    -0.134564361335E+03    0.51500E-03   -0.16406E-02 18135   0.493E-01    0.176E-01
DAV:  17    -0.134563444288E+03    0.91705E-03   -0.61686E-03 20070   0.269E-01    0.523E-02
DAV:  18    -0.134563606661E+03   -0.16237E-03   -0.48049E-04 19905   0.898E-02    0.307E-02
DAV:  19    -0.134563579481E+03    0.27180E-04   -0.15367E-04 15825   0.642E-02    0.182E-02
DAV:  20    -0.134563602420E+03   -0.22939E-04   -0.81767E-05 14235   0.266E-02    0.145E-02
DAV:  21    -0.134563601390E+03    0.10299E-05   -0.68680E-05  9510   0.327E-02    0.780E-03
DAV:  22    -0.134563607390E+03   -0.59994E-05   -0.19811E-05  8805   0.178E-02    0.232E-03
DAV:  23    -0.134563607859E+03   -0.46958E-06   -0.15175E-06  8250   0.157E-02
   1 F= -.13456361E+03 E0= -.13453648E+03  d E =-.542624E-01

Li, as DFT relaxed it:
Fm-3m; a 4.363, b 4.363, c 4.363, α 90.0, β 90.0, γ 90.0
Li 4a 0.000 0.000 0.000
Li has 12 neighbours at 3.08 Å.

The relaxation of Li on the coarser k-mesh, printed by the script:
step  energy/eV  volume/Å³  force/(eV/Å)  pressure/GPa  cycles
   1   -4.05911     20.347             0          0.29      10
   2   -4.05971     20.757             0        -0.066      11

VASP's OSZICAR for Li, on the final 13×13×13 k-mesh:
       N       E                     dE             d eps       ncg     rms          rms(c)
DAV:   1    -0.406003555303E+01   -0.40600E+01   -0.12247E-01  2704   0.158E+00    0.852E-01
DAV:   2    -0.406053774118E+01   -0.50219E-03   -0.76905E-04  4144   0.175E-01    0.484E-01
DAV:   3    -0.406145054296E+01   -0.91280E-03   -0.22560E-04  2720   0.142E-01    0.310E-02
DAV:   4    -0.406150132733E+01   -0.50784E-04   -0.24773E-07  4048   0.243E-03    0.153E-02
DAV:   5    -0.406157562817E+01   -0.74301E-04   -0.18883E-06  2976   0.135E-02    0.469E-03
DAV:   6    -0.406156616890E+01    0.94593E-05   -0.63906E-09  2016   0.703E-04    0.182E-03
DAV:   7    -0.406155956210E+01    0.66068E-05   -0.12278E-08  1408   0.112E-03    0.122E-04
DAV:   8    -0.406155979801E+01   -0.23591E-06   -0.17381E-10  1344   0.786E-05
   1 F= -.40615598E+01 E0= -.40599703E+01  d E =-.317901E-02

The lowest states of the two searches for Li10ZrTi, in the potential:
group  atoms  Å³/atom  meV/atom
P1        24    20.23       0.0
P1        24    20.24       0.5
Cm        24    20.25       1.1
P1        24    20.15       2.3
P1        24    20.16       2.7
P1        24    20.20       2.9
P4mm      12    20.08      19.9
P1        48    20.27      23.2
P-3m1     24    19.78      31.8
Cm        24    20.04      32.0
P1        48    20.02      35.5
Cm        24    19.97      36.0

The lowest of them:
P1; a 3.050, b 3.054, c 60.135, α 89.9, β 89.9, γ 60.1
Li 0.633 0.910 0.979
Li 0.979 0.252 0.728
Li 0.320 0.595 0.645
Li 0.981 0.274 0.562
Li 0.642 0.952 0.479
Li 0.646 0.962 0.395
Li 0.653 0.972 0.312
Li 0.644 0.949 0.187
Li 0.967 0.262 0.104
Li 0.298 0.577 0.021
Li 0.307 0.582 0.770
Li 0.650 0.923 0.686
Li 0.652 0.932 0.603
Li 0.313 0.613 0.520
Li 0.976 0.290 0.437
Li 0.986 0.301 0.354
Li 0.317 0.635 0.271
Li 0.983 0.294 0.229
Li 0.308 0.605 0.146
Li 0.631 0.916 0.063
Zr 0.639 0.913 0.815
Zr 0.303 0.576 0.934
Ti 0.637 0.911 0.894
Ti 0.305 0.576 0.856
Li has 12 neighbours at 3.04–3.21 Å; Zr has 9 neighbours at 3.01–3.06 Å; Ti has 12 neighbours at 2.88–3.06 Å.

The lowest states of the two searches for Li9ZrTi, in the potential:
group  atoms  Å³/atom  meV/atom
Cmcm      22    20.08       0.0
I4mm      11    20.07       3.3
Cm        11    20.09       3.3
Cm        22    20.28       5.8
P1        22    19.93       5.8
Cm        22    20.23       8.1
P1        22    20.10       8.9
P1        22    20.31      11.0
P1        11    20.30      12.8
Cm        11    20.32      13.0
Cm        11    20.32      13.7
P1        22    20.07      15.8

The lowest of them:
Cmcm; a 4.227, b 49.407, c 4.230, α 90.0, β 90.0, γ 90.0
Li 4c 0.500 0.570 0.750
Li 4c 0.500 0.615 0.250
Li 4c 0.500 0.660 0.750
Li 4c 0.500 0.705 0.250
Li 4c 0.500 0.750 0.750
Li 4c 0.500 0.930 0.750
Li 4c 0.500 0.795 0.250
Li 4c 0.500 0.840 0.750
Li 4c 0.000 0.615 0.750
Zr 4c 0.000 0.978 0.750
Ti 4c 0.500 0.981 0.250
Li has 12 neighbours at 2.99–3.28 Å; Zr has 8 neighbours at 2.93–3.02 Å; Ti has 8 neighbours at 2.85–2.99 Å.

The lowest states of the two searches for Li8ZrTi, in the potential:
group   atoms  Å³/atom  meV/atom
P4/nmm     20    20.12       0.0
P1         20    20.20       7.2
Cm         20    20.04       8.3
Cm         30    20.07      23.3
P21/m      20    20.04      26.5
P21/m      20    20.04      26.5
P4mm       10    20.08      27.1
P4mm       10    20.07      27.1
Pm         20    20.08      27.5
P1         20    20.28      30.0
P1         30    20.27      30.4
P1         30    20.28      30.8

The lowest of them:
Aem2; a 44.049, b 4.274, c 4.274, α 90.0, β 90.0, γ 90.0
Li 4c 0.875 0.250 0.749
Li 4c 0.775 0.250 0.750
Li 4c 0.676 0.750 0.251
Li 4c 0.925 0.750 0.748
Li 4c 0.825 0.750 0.750
Li 4c 0.725 0.750 0.750
Li 4c 0.626 0.250 0.251
Li 4c 0.975 0.250 0.749
Zr 4c 0.570 0.750 0.251
Ti 4c 0.478 0.750 0.251
Li has 12 neighbours at 3.02–3.27 Å; Zr has 8 neighbours at 3.00–3.02 Å; Ti has 12 neighbours at 2.91–3.02 Å.

The lowest states of the two searches for Li7ZrTi, in the potential:
group  atoms  Å³/atom  meV/atom
P1        18    20.25       0.0
P1        18    20.27       0.6
P1        18    20.27       1.7
P1        18    20.16       3.1
P1        18    20.16       3.8
P1        18    20.20       4.3
C2        18    20.04      25.6
I4mm       9    20.09      26.3
C2        18    20.13      27.9
P1        18    20.29      29.6
P1        18    20.21      30.0
C2        18    19.98      30.7

The lowest of them:
P1; a 3.052, b 3.052, c 45.184, α 90.0, β 88.1, γ 60.1
Li 0.456 0.802 0.304
Li 0.263 0.413 0.083
Li 0.517 0.781 0.193
Li 0.888 0.099 0.138
Li 0.150 0.459 0.249
Li 0.970 0.057 0.027
Li 0.064 0.502 0.414
Li 0.652 0.210 0.527
Li 0.360 0.855 0.470
Li 0.762 0.149 0.359
Li 0.675 0.699 0.972
Li 0.749 0.654 0.861
Li 0.129 0.969 0.804
Li 0.377 0.342 0.916
Zr 0.277 0.896 0.586
Zr 0.505 0.283 0.745
Ti 0.575 0.248 0.640
Ti 0.207 0.930 0.691
Li has 12 neighbours at 3.04–3.21 Å; Zr has 9 neighbours at 3.02–3.05 Å; Ti has 12 neighbours at 2.88–3.05 Å.

The lowest states of the two searches for Li6ZrTi, in the potential:
group   atoms  Å³/atom  meV/atom
P1         32    20.06       0.0
P4/nmm     16    20.11       1.4
P1         32    20.13       2.1
P1         64    20.14       2.3
P1         32    20.14       4.4
P1         64    20.12       4.7
Pmma       16    20.08      30.5
P4mm       32    20.06      35.1
P1         32    20.10      38.7
P1         16    19.90      39.4
P1         16    19.89      39.4
P1         32    20.12      40.2

The lowest of them:
P1; a 3.045, b 5.786, c 37.871, α 85.9, β 90.0, γ 74.8
Li 0.426 0.108 0.325
Li 0.799 0.357 0.263
Li 0.426 0.083 0.710
Li 0.796 0.332 0.648
Li 0.934 0.073 0.461
Li 0.525 0.873 0.637
Li 0.316 0.320 0.398
Li 0.669 0.614 0.450
Li 0.406 0.136 0.825
Li 0.822 0.304 0.148
Li 0.446 0.059 0.213
Li 0.904 0.119 0.575
Li 0.696 0.567 0.336
Li 0.074 0.811 0.274
Li 0.778 0.381 0.760
Li 0.149 0.628 0.700
Li 0.286 0.366 0.513
Li 0.173 0.577 0.585
Li 0.048 0.862 0.388
Li 0.686 0.581 0.833
Li 0.052 0.842 0.773
Li 0.545 0.858 0.140
Li 0.175 0.598 0.200
Li 0.551 0.826 0.523
Zr 0.921 0.109 0.070
Zr 0.310 0.331 0.903
Zr 0.188 0.573 0.083
Zr 0.043 0.867 0.891
Ti 0.293 0.365 0.010
Ti 0.938 0.075 0.964
Ti 0.570 0.811 0.020
Ti 0.662 0.629 0.953
Li has 12 neighbours at 2.95–3.27 Å; Zr has 8 or 9 neighbours at 2.99–3.07 Å; Ti has 12 neighbours at 2.82–3.09 Å.

The lowest of them:
Pm; a 3.041, b 3.041, c 52.956, α 90.0, β 90.0, γ 90.0
Li 1b 0.609 0.500 0.872
Li 1b 0.607 0.500 0.791
Li 1a 0.106 0.000 0.750
Li 1b 0.605 0.500 0.709
Li 1b 0.611 0.500 0.040
Li 1a 0.103 0.000 0.667
Li 1a 0.099 0.000 0.586
Li 1b 0.601 0.500 0.627
Li 1b 0.598 0.500 0.369
Li 1b 0.599 0.500 0.287
Li 1a 0.099 0.000 0.328
Li 1a 0.101 0.000 0.246
Li 1b 0.602 0.500 0.205
Li 1b 0.608 0.500 0.122
Li 1a 0.105 0.000 0.163
Li 1a 0.110 0.000 0.999
Li 1a 0.110 0.000 0.081
Li 1a 0.108 0.000 0.832
Zr 1b 0.598 0.500 0.540
Zr 1a 0.098 0.000 0.496
Zr 1a 0.097 0.000 0.415
Zr 1b 0.609 0.500 0.952
Ti 1b 0.598 0.500 0.454
Ti 1a 0.109 0.000 0.914
Li has 12 neighbours at 3.00–3.29 Å; Zr has 8 or 12 neighbours at 2.94–3.17 Å; Ti has 8 or 12 neighbours at 2.94–3.08 Å.
